# Phonons of CaCrF5 in DFT: Ca3Sc2Cr2S3F18

Calculated with VASP (r²SCAN+rVV10) and phonopy.

## The displacements

| Run | Atom | Displacement (Å) | Energy above the undisplaced cell (meV) | Restoring force over displacement (eV/Å²) | Electronic steps |
| --- | --- | --- | --- | --- | --- |
| 1 | F 1 | 0.0064 −0.0130 −0.0138 | 3.96 | 2.195 | 21 |
| 2 | F 1 | 0.0084 0.0181 0.0000 | 4.48 | 5.755 | 21 |
| 3 | F 1 | 0.0105 −0.0117 0.0124 | 5.67 | 10.997 | 21 |
| 4 | F 6 | 0.0064 −0.0130 −0.0138 | 3.90 | 2.165 | 21 |
| 5 | F 6 | 0.0084 0.0181 0.0000 | 4.15 | 3.984 | 21 |
| 6 | F 6 | 0.0105 −0.0117 0.0124 | 6.03 | 12.698 | 21 |
| 7 | F 21 | 0.0064 −0.0130 −0.0138 | 6.08 | 14.287 | 21 |
| 8 | F 21 | 0.0084 0.0181 0.0000 | 4.90 | 5.919 | 21 |
| 9 | F 21 | 0.0105 −0.0117 0.0124 | 4.40 | 5.866 | 21 |
| 10 | F 31 | 0.0064 −0.0130 −0.0138 | 4.91 | 6.697 | 21 |
| 11 | F 31 | 0.0084 0.0181 0.0000 | 6.23 | 13.814 | 21 |
| 12 | F 31 | 0.0105 −0.0117 0.0124 | 5.02 | 7.767 | 21 |
| 13 | F 36 | 0.0064 −0.0130 −0.0138 | 5.90 | 12.732 | 21 |
| 14 | F 36 | 0.0084 0.0181 0.0000 | 5.59 | 11.022 | 21 |
| 15 | F 36 | 0.0105 −0.0117 0.0124 | 4.85 | 6.909 | 21 |
| 16 | Ca 51 | 0.0064 −0.0130 −0.0138 | 5.17 | 8.087 | 21 |
| 17 | Ca 51 | 0.0084 0.0181 0.0000 | 4.97 | 8.504 | 21 |
| 18 | Ca 51 | 0.0105 −0.0117 0.0124 | 5.50 | 9.872 | 21 |
| 19 | Cr 61 | 0.0064 −0.0130 −0.0138 | 9.16 | 28.600 | 21 |
| 20 | Cr 61 | 0.0084 0.0181 0.0000 | 9.21 | 28.981 | 21 |
| 21 | Cr 61 | 0.0105 −0.0117 0.0124 | 9.78 | 31.636 | 21 |
| 22 | Cr 66 | 0.0064 −0.0130 −0.0138 | 8.55 | 25.670 | 21 |
| 23 | Cr 66 | 0.0084 0.0181 0.0000 | 9.77 | 31.553 | 21 |
| 24 | Cr 66 | 0.0105 −0.0117 0.0124 | 9.64 | 30.996 | 21 |
| 25 | F 1 | −0.0064 0.0130 0.0138 | 3.79 | 2.220 | 21 |
| 26 | F 1 | −0.0084 −0.0181 −0.0000 | 4.65 | 5.612 | 21 |
| 27 | F 1 | −0.0105 0.0117 −0.0124 | 5.54 | 10.686 | 21 |
| 28 | F 6 | −0.0064 0.0130 0.0138 | 3.81 | 2.150 | 21 |
| 29 | F 6 | −0.0084 −0.0181 −0.0000 | 4.31 | 4.108 | 21 |
| 30 | F 6 | −0.0105 0.0117 −0.0124 | 5.99 | 13.108 | 21 |
| 31 | F 21 | −0.0064 0.0130 0.0138 | 6.40 | 13.788 | 21 |
| 32 | F 21 | −0.0084 −0.0181 −0.0000 | 4.28 | 5.724 | 21 |
| 33 | F 21 | −0.0105 0.0117 −0.0124 | 4.79 | 5.856 | 21 |
| 34 | F 31 | −0.0064 0.0130 0.0138 | 4.66 | 6.799 | 21 |
| 35 | F 31 | −0.0084 −0.0181 −0.0000 | 6.37 | 14.885 | 21 |
| 36 | F 31 | −0.0105 0.0117 −0.0124 | 4.95 | 7.806 | 21 |
| 37 | F 36 | −0.0064 0.0130 0.0138 | 6.00 | 12.507 | 21 |
| 38 | F 36 | −0.0084 −0.0181 −0.0000 | 5.81 | 11.693 | 21 |
| 39 | F 36 | −0.0105 0.0117 −0.0124 | 4.75 | 6.732 | 21 |
| 40 | Ca 51 | −0.0064 0.0130 0.0138 | 4.93 | 8.188 | 21 |
| 41 | Ca 51 | −0.0084 −0.0181 −0.0000 | 5.28 | 8.503 | 21 |
| 42 | Ca 51 | −0.0105 0.0117 −0.0124 | 5.32 | 10.015 | 21 |
| 43 | Cr 61 | −0.0064 0.0130 0.0138 | 9.16 | 28.597 | 21 |
| 44 | Cr 61 | −0.0084 −0.0181 −0.0000 | 9.21 | 28.990 | 21 |
| 45 | Cr 61 | −0.0105 0.0117 −0.0124 | 9.78 | 31.639 | 21 |
| 46 | Cr 66 | −0.0064 0.0130 0.0138 | 8.60 | 25.592 | 21 |
| 47 | Cr 66 | −0.0084 −0.0181 −0.0000 | 9.75 | 31.555 | 21 |
| 48 | Cr 66 | −0.0105 0.0117 −0.0124 | 9.64 | 30.977 | 21 |

Beyond their steps' own cost, the displaced supercells lie about 3.4 meV above the undisplaced one, or 0.049 meV/atom. The energies that are counted from it include that offset.

## The run that the report quotes

```
DAV:  15    -0.674804838275E+03   -0.39428E-02   -0.92112E-03 23056   0.498E-01    0.224E-01
DAV:  16    -0.674805306887E+03   -0.46861E-03   -0.37482E-03 22448   0.378E-01    0.652E-02
DAV:  17    -0.674805422000E+03   -0.11511E-03   -0.58104E-04 23552   0.117E-01    0.499E-02
DAV:  18    -0.674805373430E+03    0.48570E-04   -0.15406E-04 21640   0.809E-02    0.228E-02
DAV:  19    -0.674805361565E+03    0.11865E-04   -0.46155E-05 16960   0.570E-02    0.145E-02
DAV:  20    -0.674805366414E+03   -0.48486E-05   -0.69924E-06 10368   0.220E-02    0.490E-03
DAV:  21    -0.674805366246E+03    0.16825E-06   -0.26180E-06  9792   0.156E-02
   1 F= -.67480537E+03 E0= -.67480537E+03  d E =-.442999E-12  mag=    29.9999
```

```
  FREE ENERGIE OF THE ION-ELECTRON SYSTEM (eV)
  ---------------------------------------------------
  free  energy   TOTEN  =      -674.80536625 eV

  energy  without entropy=     -674.80536625  energy(sigma->0) =     -674.80536625
 POSITION                                       TOTAL-FORCE (eV/Angst)
 -----------------------------------------------------------------------------------
      5.67763     -0.17724      2.58568         0.000405      0.004918      0.002426
     10.14239     -3.38980      2.58859         0.089765      0.052548      0.037503
      8.83549     -0.17724     -4.20922         0.009475      0.003511      0.002793
      5.67763     -6.60236      2.58568        -0.002202      0.003346      0.000516
      4.37072     -3.38980     -4.21213        -0.013347     -0.001139     -0.000365
      1.67298     -0.17724      0.81759        -0.004568      0.006897      0.000530
      6.13775     -3.38980      0.82050        -0.005422      0.005488     -0.002713
     10.60252     -6.60236      0.82341        -0.006250      0.002943     -0.006940
      6.13775      3.03532      0.82050         0.006465      0.006030      0.003884
     10.60252     -0.17724      0.82341         0.010981      0.004050      0.007502
      7.71668      3.38980     -2.57695         0.096559      0.041368      0.038529
      4.55882     -3.03532      4.21795         0.000628     -0.004196     -0.000553
      3.25191      0.17724     -2.57986        -0.012204     -0.011013     -0.002916
      7.71668     -3.03532     -2.57695        -0.001048     -0.006229     -0.001605
      9.02358      0.17724      4.22086         0.009626     -0.005723     -0.000463
      7.25656     -6.24788     -0.81177        -0.007139     -0.005131     -0.003200
      2.79179      3.38980     -0.81468        -0.006483     -0.004172      0.000692
      7.25656      0.17724     -0.81177         0.009355     -0.007490      0.007102
     11.72133     -3.03532     -0.80886         0.004470     -0.004129      0.003645
      2.79179     -3.03532     -0.81468        -0.007928     -0.008944     -0.006999
      3.67530     -2.71524      1.70163        -0.000338     -0.015624     -0.000291
      8.14007     -5.92780      1.70454        -0.002789     -0.017469      0.001880
      6.83317     -2.71524     -5.09327        -0.004628     -0.016753      0.007130
      8.14007      0.49732      1.70454         0.000946     -0.014707      0.002504
      6.83317      3.70989     -5.09327         0.026708      0.037874     -0.029886
      5.25424     -3.70989     -1.69582        -0.002386      0.011687     -0.001309
      6.56114     -0.49732      5.10199         0.001128      0.015525     -0.001880
      5.25424      2.71524     -1.69582         0.026572      0.066657     -0.029572
      9.71900     -0.49732     -1.69291         0.001907      0.015931     -0.000074
      6.56114     -6.92245      5.10199        -0.003202      0.013301      0.005486
      9.16566      1.88537     -0.18716        -0.004969      0.006692      0.002258
      9.16566    -10.96488     -0.18716        -0.009141      0.001457      0.009210
      4.70090     -1.32719     -0.19007        -0.008304     -0.003070      0.008009
      9.16566     -4.53975     -0.18716        -0.006880      0.000919      0.000171
      4.70090      5.09793     -0.19007        -0.001619      0.010186     -0.003872
      5.80758     -7.75231     -3.20156         0.002087      0.007392     -0.002621
      7.11448     -4.53975      3.59625         0.001068     -0.001224     -0.003208
      5.80758     -1.32719     -3.20156         0.003395     -0.012674     -0.004690
      7.11448      1.88537      3.59625         0.004995      0.002487     -0.004409
      5.80758      5.09793     -3.20156         0.003554      0.166426      0.008640
      4.22864      1.32719      0.19589         0.003162     -0.005025      0.001573
      8.69341     -1.88537      0.19880         0.006906      0.000397     -0.006731
      4.22864      7.75231      0.19589         0.010764      0.003139     -0.012009
      4.22864     -5.09793      0.19589         0.005184     -0.004995     -0.007864
      8.69341     -8.31050      0.19880         0.003611     -0.010127     -0.000923
      6.27983     -5.09793     -3.58752        -0.007094     -0.006511      0.005944
      7.58673     -1.88537      3.21029        -0.006513      0.002442      0.006198
      6.27983      1.32719     -3.58752        -0.000678      0.141543      0.015341
      7.58673      4.53975      3.21029        -0.003289     -0.002846      0.004686
      7.58673     -8.31050      3.21029        -0.005129     -0.017457      0.003856
      3.67530     -0.29441      1.70163         0.005805      0.010220     -0.002908
      8.14007     -3.50697      1.70454         0.022613      0.006755      0.010698
      6.83317     -0.29441     -5.09327        -0.013054      0.031430      0.024537
      8.14007      2.91815      1.70454        -0.004383      0.008079      0.001784
      8.14007     -9.93210      1.70454         0.011120      0.042131     -0.032396
      5.25424     -6.13071     -1.69582         0.023649     -0.011046      0.009956
      6.56114     -2.91815      5.10199         0.006324     -0.007206     -0.003450
      5.25424      0.29441     -1.69582         0.012007      0.024221     -0.032284
      9.71900     -2.91815     -1.69291        -0.003513     -0.009362      0.000960
      5.25424      6.71954     -1.69582        -0.012736      0.014246      0.024362
      0.00000      0.00000      0.00000         0.008780     -0.015803     -0.023561
      4.46477     -3.21256      0.00291         0.012509      0.007937      0.005456
      8.92954     -6.42512      0.00582         0.006060      0.005409      0.009666
      4.46477      3.21256      0.00291         0.012519     -0.014539     -0.026287
      8.92954     -0.00000      0.00582        -0.017064     -0.005504     -0.005604
      6.05211      3.23071     -3.39454        -0.287959     -0.562075     -0.010074
      2.88584     -3.21256      3.40036        -0.006594     -0.003972     -0.002149
      7.35061     -6.42512      3.40327         0.011755      0.017988      0.001327
      6.04370     -3.21256     -3.39454         0.014111      0.013958     -0.004330
      7.35061     -0.00000      3.40327        -0.008114     -0.001379      0.001382
 -----------------------------------------------------------------------------------
    total drift:                                0.000713     -0.001159      0.000894
```

## Frequencies at the wave vectors that the supercell holds, in THz

(−0.400, −0.200, −0.200): 1.26 1.93 2.23 2.68 3.09 3.42 3.59 3.61 4.16 4.56 4.86 5.46 5.72 6.07 6.12 6.62 6.78 6.82 7.05 7.25 7.40 7.55 7.71 7.78 8.56 8.64 9.60 9.76 10.03 10.38 10.71 13.15 14.30 14.75 15.68 16.07 16.25 16.35 17.67 18.04 18.80 19.33

(−0.200, 0.400, 0.400): 1.28 2.07 2.62 2.77 3.19 3.42 3.70 3.89 4.25 4.77 5.01 5.23 5.75 6.13 6.36 6.53 6.74 6.96 7.15 7.23 7.44 7.58 7.77 7.91 8.35 8.50 9.58 9.79 9.88 10.70 11.12 12.00 14.07 14.26 15.91 16.02 16.49 16.92 17.63 18.59 18.95 19.32

Further known sources of error: the phonons' missing dipole–dipole term.
